# A comparison of methods: AlCrGaAgBr8O (part 1 of 2)

The nominal charges in AlCrGaAgBr8O are Al +3, Cr +3, Ga +3, Ag +1, Br -1 and O -2.

VASP's OUTCAR for polymorph F1, relaxed in r2SCAN+D3(BJ)
  FREE ENERGIE OF THE ION-ELECTRON SYSTEM (eV)
  ---------------------------------------------------
  free  energy   TOTEN  =      -366.21646280 eV
  energy  without entropy=     -366.21646280  energy(sigma->0) =     -366.21646280
 Edisp (eV)   -2.59327
  in kB      -1.88717    -1.90026    -1.84174    -0.01420     0.05680    -0.10906
  external pressure =       -1.88 kB  Pullay stress =        0.00 kB
 VOLUME and BASIS-vectors are now :
 -----------------------------------------------------------------------------
  energy-cutoff  :      600.00
  volume of cell :      772.29
      direct lattice vectors                 reciprocal lattice vectors
     7.713774389 -0.000000000 -0.000000000     0.129638222 -0.046946095 -0.027178353
     2.893515692  7.990232813  0.000000000     0.000000000  0.125152799 -0.027282516
     3.616045132  2.731469226 12.530040072     0.000000000 -0.000000000  0.079808204
  length of vectors
     7.713774389  8.498014678 13.324361551     0.140529952  0.128091993  0.079808204

VASP's OUTCAR for polymorph F1, relaxed in r2SCAN+D4
  FREE ENERGIE OF THE ION-ELECTRON SYSTEM (eV)
  ---------------------------------------------------
  free  energy   TOTEN  =      -365.95892241 eV
  energy  without entropy=     -365.95892241  energy(sigma->0) =     -365.95892241
  Edisp (eV):   -2.31452
  in kB      -2.00608    -1.94553    -1.88112     0.00965     0.06387    -0.09926
  external pressure =       -1.94 kB  Pullay stress =        0.00 kB
 VOLUME and BASIS-vectors are now :
 -----------------------------------------------------------------------------
  energy-cutoff  :      600.00
  volume of cell :      779.08
      direct lattice vectors                 reciprocal lattice vectors
     7.727038215 -0.000000000  0.000000000     0.129415692 -0.046897206 -0.027112638
     2.905139256  8.016908405  0.000000000     0.000000000  0.124736363 -0.027181730
     3.627909005  2.740590273 12.576508665    -0.000000000 -0.000000000  0.079513323
  length of vectors
     7.727038215  8.527054267 13.373149554     0.140295633  0.127663647  0.079513323

VASP's OUTCAR for polymorph F1, relaxed in r2SCAN+rVV10
  FREE ENERGIE OF THE ION-ELECTRON SYSTEM (eV)
  ---------------------------------------------------
  free  energy   TOTEN  =      -356.46478010 eV
  energy  without entropy=     -356.46478010  energy(sigma->0) =     -356.46478010
  in kB      -2.28198    -1.99828    -2.32995    -0.08188     0.03386     0.07090
  external pressure =       -2.20 kB  Pullay stress =        0.00 kB
 VOLUME and BASIS-vectors are now :
 -----------------------------------------------------------------------------
  energy-cutoff  :      600.00
  volume of cell :      764.36
      direct lattice vectors                 reciprocal lattice vectors
     7.699713664 -0.007606090 -0.009502988     0.129794537 -0.046908304 -0.027616597
     2.875607181  7.956965053 -0.000348793     0.000090751  0.125642076 -0.027032138
     3.621433510  2.679950427 12.468239980     0.000098929 -0.000032238  0.080181977
  length of vectors
     7.699723285  8.460638844 13.257221547     0.140746891  0.128517220  0.080182045

VASP's OUTCAR for polymorph F3, relaxed in r2SCAN+D3(BJ)
  FREE ENERGIE OF THE ION-ELECTRON SYSTEM (eV)
  ---------------------------------------------------
  free  energy   TOTEN  =      -366.19839014 eV
  energy  without entropy=     -366.19839014  energy(sigma->0) =     -366.19839014
 Edisp (eV)   -2.60372
  in kB      -2.36475    -2.41682    -2.40549    -0.06199    -0.03243    -0.02209
  external pressure =       -2.40 kB  Pullay stress =        0.00 kB
 VOLUME and BASIS-vectors are now :
 -----------------------------------------------------------------------------
  energy-cutoff  :      600.00
  volume of cell :      769.50
      direct lattice vectors                 reciprocal lattice vectors
     7.603348701  0.000000000  0.000000000     0.131520997 -0.046297738 -0.016486425
     2.836773443  8.058606921 -0.000000000    -0.000000000  0.124090927 -0.033699222
     2.774842401  3.410561860 12.558740498    -0.000000000  0.000000000  0.079625819
  length of vectors
     7.603348701  8.543326581 13.306150663     0.140403189  0.128585363  0.079625819

VASP's OUTCAR for polymorph F3, relaxed in r2SCAN+D4
  FREE ENERGIE OF THE ION-ELECTRON SYSTEM (eV)
  ---------------------------------------------------
  free  energy   TOTEN  =      -365.93606161 eV
  energy  without entropy=     -365.93606161  energy(sigma->0) =     -365.93606161
  Edisp (eV):   -2.34505
  in kB      -1.34404    -1.38553    -1.43160    -0.06418    -0.06057    -0.07302
  external pressure =       -1.39 kB  Pullay stress =        0.00 kB
 VOLUME and BASIS-vectors are now :
 -----------------------------------------------------------------------------
  energy-cutoff  :      600.00
  volume of cell :      768.55
      direct lattice vectors                 reciprocal lattice vectors
     7.596682738 -0.001392991  0.008330207     0.131646141 -0.046326293 -0.016626235
     2.835622970  8.059369590 -0.003722989     0.000059702  0.124042610 -0.033701880
     2.784939553  3.409064696 12.552283160    -0.000087348  0.000067535  0.079667819
  length of vectors
     7.596687433  8.543664886 13.301782698     0.140546304  0.128539447  0.079667896

VASP's OUTCAR for polymorph F3, relaxed in r2SCAN+rVV10
  FREE ENERGIE OF THE ION-ELECTRON SYSTEM (eV)
  ---------------------------------------------------
  free  energy   TOTEN  =      -356.44820414 eV
  energy  without entropy=     -356.44820414  energy(sigma->0) =     -356.44820414
  in kB      -2.42667    -2.05201    -2.41197    -0.02990    -0.10565    -0.07157
  external pressure =       -2.30 kB  Pullay stress =        0.00 kB
 VOLUME and BASIS-vectors are now :
 -----------------------------------------------------------------------------
  energy-cutoff  :      600.00
  volume of cell :      762.46
      direct lattice vectors                 reciprocal lattice vectors
     7.594044916 -0.009696040  0.009116032     0.131642645 -0.046312883 -0.016368162
     2.820911457  8.022065943 -0.010554461     0.000199871  0.124541103 -0.034036461
     2.756185498  3.413844004 12.507609957    -0.000095778  0.000138848  0.079934534
  length of vectors
     7.594056577  8.503598935 13.254855571     0.140508313  0.129108509  0.079934712

VASP's OUTCAR for polymorph F2, relaxed in r2SCAN+D3(BJ)
  FREE ENERGIE OF THE ION-ELECTRON SYSTEM (eV)
  ---------------------------------------------------
  free  energy   TOTEN  =      -366.20237090 eV
  energy  without entropy=     -366.20237090  energy(sigma->0) =     -366.20237090
 Edisp (eV)   -2.64447
  in kB      -2.25458    -2.18251    -2.25030     0.03473    -0.06702     0.05369
  external pressure =       -2.23 kB  Pullay stress =        0.00 kB
 VOLUME and BASIS-vectors are now :
 -----------------------------------------------------------------------------
  energy-cutoff  :      600.00
  volume of cell :      758.40
      direct lattice vectors                 reciprocal lattice vectors
     7.666581354  0.000907612  0.011658371     0.130388477  0.054499322  0.027162259
    -3.298112081  7.897508099 -0.013733200    -0.000036415  0.126631510  0.014088227
    -2.026304459 -1.393895591 12.523741571    -0.000121419  0.000088127  0.079838505
  length of vectors
     7.666590272  8.558525928 12.762952543     0.143906634  0.127412789  0.079838646

VASP's OUTCAR for polymorph F2, relaxed in r2SCAN+D4
  FREE ENERGIE OF THE ION-ELECTRON SYSTEM (eV)
  ---------------------------------------------------
  free  energy   TOTEN  =      -365.93672089 eV
  energy  without entropy=     -365.93672089  energy(sigma->0) =     -365.93672089
  Edisp (eV):   -2.35295
  in kB      -2.27471    -2.13181    -2.19490     0.03486    -0.08372     0.08950
  external pressure =       -2.20 kB  Pullay stress =        0.00 kB
 VOLUME and BASIS-vectors are now :
 -----------------------------------------------------------------------------
  energy-cutoff  :      600.00
  volume of cell :      766.55
      direct lattice vectors                 reciprocal lattice vectors
     7.690990760  0.004988026  0.026589131     0.129894481  0.054219231  0.026789152
    -3.304421613  7.925061996 -0.017344076    -0.000130186  0.126158313  0.013989837
    -2.009244930 -1.395648476 12.567057302    -0.000275008  0.000059398  0.079535751
  length of vectors
     7.691038339  8.586391015 12.802961731     0.143282797  0.126931684  0.079536249

VASP's OUTCAR for polymorph F2, relaxed in r2SCAN+rVV10
  FREE ENERGIE OF THE ION-ELECTRON SYSTEM (eV)
  ---------------------------------------------------
  free  energy   TOTEN  =      -356.45908011 eV
  energy  without entropy=     -356.45908011  energy(sigma->0) =     -356.45908011
  in kB      -2.17120    -1.80960    -2.15678    -0.01912    -0.03640    -0.07747
  external pressure =       -2.05 kB  Pullay stress =        0.00 kB
 VOLUME and BASIS-vectors are now :
 -----------------------------------------------------------------------------
  energy-cutoff  :      600.00
  volume of cell :      748.78
      direct lattice vectors                 reciprocal lattice vectors
     7.649018720 -0.000450027 -0.016703430     0.130797943  0.054804625  0.027015265
    -3.291075645  7.862499193 -0.016116614     0.000037304  0.127229628  0.013655021
    -2.013314553 -1.336607597 12.459240345     0.000175402  0.000238051  0.080315597
  length of vectors
     7.649036971  8.523516423 12.691439057     0.144365762  0.127960303  0.080316141

VASP's OUTCAR for polymorph S87, relaxed in r2SCAN+D3(BJ)
  FREE ENERGIE OF THE ION-ELECTRON SYSTEM (eV)
  ---------------------------------------------------
  free  energy   TOTEN  =      -366.15982121 eV
  energy  without entropy=     -366.15982121  energy(sigma->0) =     -366.15982121
 Edisp (eV)   -2.54008
  in kB      -1.83391    -1.95378    -1.95444     0.01555     0.00027     0.03570
  external pressure =       -1.91 kB  Pullay stress =        0.00 kB
 VOLUME and BASIS-vectors are now :
 -----------------------------------------------------------------------------
  energy-cutoff  :      600.00
  volume of cell :      786.13
      direct lattice vectors                 reciprocal lattice vectors
     7.735532132  0.008487285 -0.004715089     0.129333140 -0.053287916  0.001780025
     3.182373964  7.723667907 -0.004636950    -0.000148223  0.129527220 -0.010021576
     0.238564674  1.018712722 13.163165794     0.000046275  0.000026540  0.075966674
  length of vectors
     7.735538225  8.353596320 13.204681837     0.139892214  0.129914413  0.075966693

VASP's OUTCAR for polymorph S87, relaxed in r2SCAN+D4
  FREE ENERGIE OF THE ION-ELECTRON SYSTEM (eV)
  ---------------------------------------------------
  free  energy   TOTEN  =      -365.90890632 eV
  energy  without entropy=     -365.90890632  energy(sigma->0) =     -365.90890632
  Edisp (eV):   -2.26874
  in kB      -1.81569    -1.92190    -1.91175     0.01366     0.01546     0.03420
  external pressure =       -1.88 kB  Pullay stress =        0.00 kB
 VOLUME and BASIS-vectors are now :
 -----------------------------------------------------------------------------
  energy-cutoff  :      600.00
  volume of cell :      793.01
      direct lattice vectors                 reciprocal lattice vectors
     7.752165495  0.011338016 -0.012774708     0.129077150 -0.053149011  0.001942979
     3.192044883  7.752061084 -0.002920572    -0.000205388  0.129078728 -0.010075195
     0.225760187  1.030968838 13.203692378     0.000124838 -0.000022871  0.075736042
  length of vectors
     7.752184312  8.383532079 13.245805254     0.139604810  0.129471502  0.075736148

VASP's OUTCAR for polymorph S87, relaxed in r2SCAN+rVV10
  FREE ENERGIE OF THE ION-ELECTRON SYSTEM (eV)
  ---------------------------------------------------
  free  energy   TOTEN  =      -356.41504569 eV
  energy  without entropy=     -356.41504569  energy(sigma->0) =     -356.41504569
  in kB      -1.90408    -1.88352    -1.91922    -0.08515    -0.04742     0.00352
  external pressure =       -1.90 kB  Pullay stress =        0.00 kB
 VOLUME and BASIS-vectors are now :
 -----------------------------------------------------------------------------
  energy-cutoff  :      600.00
  volume of cell :      778.93
      direct lattice vectors                 reciprocal lattice vectors
     7.711853120  0.015709186  0.003910534     0.129777624 -0.053024008  0.001787025
     3.148499815  7.706110703  0.002268225    -0.000259443  0.129876118 -0.010090694
     0.235982190  1.019682894 13.118150044    -0.000038642 -0.000006650  0.076231473
  length of vectors
     7.711870112  8.324493883 13.159836677     0.140203319  0.130267784  0.076231483

VASP's OUTCAR for polymorph S89, relaxed in r2SCAN+D3(BJ)
  FREE ENERGIE OF THE ION-ELECTRON SYSTEM (eV)
  ---------------------------------------------------
  free  energy   TOTEN  =      -732.26109728 eV
  energy  without entropy=     -732.26109728  energy(sigma->0) =     -732.26109728
 Edisp (eV)   -5.05537
  in kB      -1.93387    -2.00885    -2.06091     0.02628    -0.05911    -0.05904
  external pressure =       -2.00 kB  Pullay stress =        0.00 kB
 VOLUME and BASIS-vectors are now :
 -----------------------------------------------------------------------------
  energy-cutoff  :      600.00
  volume of cell :     1578.91
      direct lattice vectors                 reciprocal lattice vectors
     7.691217356 -0.009081557 -0.005913128     0.129996545 -0.013465883 -0.007783701
     1.482527291 14.302832737  0.015821918     0.000060569  0.069941620 -0.028636790
     1.468425191  5.877040184 14.357009168     0.000053474 -0.000082624  0.069680743
  length of vectors
     7.691224991 14.379470150 15.582669416     0.130923709  0.075577110  0.069680812

VASP's OUTCAR for polymorph S89, relaxed in r2SCAN+D4
  FREE ENERGIE OF THE ION-ELECTRON SYSTEM (eV)
  ---------------------------------------------------
  free  energy   TOTEN  =      -731.76245601 eV
  energy  without entropy=     -731.76245601  energy(sigma->0) =     -731.76245601
  Edisp (eV):   -4.51601
  in kB      -1.99169    -2.02006    -2.10037     0.02427    -0.04066    -0.05028
  external pressure =       -2.04 kB  Pullay stress =        0.00 kB
 VOLUME and BASIS-vectors are now :
 -----------------------------------------------------------------------------
  energy-cutoff  :      600.00
  volume of cell :     1592.96
      direct lattice vectors                 reciprocal lattice vectors
     7.707507074 -0.014678549 -0.004727010     0.129713486 -0.013329523 -0.007771037
     1.475300862 14.344764346  0.020274601     0.000115307  0.069740339 -0.028550113
     1.469527230  5.897832894 14.412773391     0.000042380 -0.000102476  0.069420512
  length of vectors
     7.707522500 14.420443400 15.641994117     0.130627920  0.075358060  0.069420601

VASP's OUTCAR for polymorph S89, relaxed in r2SCAN+rVV10
  FREE ENERGIE OF THE ION-ELECTRON SYSTEM (eV)
  ---------------------------------------------------
  free  energy   TOTEN  =      -712.76359010 eV
  energy  without entropy=     -712.76359010  energy(sigma->0) =     -712.76359010
  in kB      -2.27451    -2.21740    -2.35332    -0.03371    -0.03528     0.06985
  external pressure =       -2.28 kB  Pullay stress =        0.00 kB
 VOLUME and BASIS-vectors are now :
 -----------------------------------------------------------------------------
  energy-cutoff  :      600.00
  volume of cell :     1565.44
      direct lattice vectors                 reciprocal lattice vectors
     7.667328261 -0.001050376 -0.010720360     0.130410378 -0.013718405 -0.008060829
     1.496650114 14.249639805 -0.037665848    -0.000030629  0.070104368 -0.028775223
     1.502591115  5.874854380 14.311163985     0.000097609  0.000174233  0.069793746
  length of vectors
     7.667335828 14.328070870 15.542879677     0.131377465  0.075780188  0.069794032

VASP's OUTCAR for polymorph S98, relaxed in r2SCAN+D3(BJ)
  FREE ENERGIE OF THE ION-ELECTRON SYSTEM (eV)
  ---------------------------------------------------
  free  energy   TOTEN  =      -732.11384993 eV
  energy  without entropy=     -732.11384993  energy(sigma->0) =     -732.11384993
 Edisp (eV)   -4.96140
  in kB      -1.74966    -1.90822    -1.71970     0.05994     0.01471     0.05374
  external pressure =       -1.79 kB  Pullay stress =        0.00 kB
 VOLUME and BASIS-vectors are now :
 -----------------------------------------------------------------------------
  energy-cutoff  :      600.00
  volume of cell :     1608.21
      direct lattice vectors                 reciprocal lattice vectors
     7.849655134  0.013618147 -0.004407820     0.127382956  0.009162440  0.008405972
    -1.097046758 15.262640801 -0.011655486    -0.000093155  0.065540713  0.036596763
    -0.346759667 -7.498441601 13.427988248     0.000041733  0.000059897  0.074505845
  length of vectors
     7.849668185 15.302021163 15.383684120     0.127988391  0.075066083  0.074505880

VASP's OUTCAR for polymorph S98, relaxed in r2SCAN+D4
  FREE ENERGIE OF THE ION-ELECTRON SYSTEM (eV)
  ---------------------------------------------------
  free  energy   TOTEN  =      -731.63203335 eV
  energy  without entropy=     -731.63203335  energy(sigma->0) =     -731.63203335
  Edisp (eV):   -4.44248
  in kB      -1.60253    -1.78430    -1.58743     0.02138     0.01440     0.02430
  external pressure =       -1.66 kB  Pullay stress =        0.00 kB
 VOLUME and BASIS-vectors are now :
 -----------------------------------------------------------------------------
  energy-cutoff  :      600.00
  volume of cell :     1621.32
      direct lattice vectors                 reciprocal lattice vectors
     7.859336955  0.013700027 -0.008580906     0.127230514  0.009123222  0.008444950
    -1.098273172 15.321826744 -0.005988070    -0.000073972  0.065275318  0.036464835
    -0.354371926 -7.523029555 13.466177120     0.000081041  0.000034840  0.074281722
  length of vectors
     7.859353580 15.361139756 15.429176237     0.127836434  0.074770026  0.074281774

VASP's OUTCAR for polymorph S98, relaxed in r2SCAN+rVV10
  FREE ENERGIE OF THE ION-ELECTRON SYSTEM (eV)
  ---------------------------------------------------
  free  energy   TOTEN  =      -712.60726002 eV
  energy  without entropy=     -712.60726002  energy(sigma->0) =     -712.60726002
  in kB      -2.12481    -2.35710    -2.32378    -0.16085     0.02236    -0.03162
  external pressure =       -2.27 kB  Pullay stress =        0.00 kB
 VOLUME and BASIS-vectors are now :
 -----------------------------------------------------------------------------
  energy-cutoff  :      600.00
  volume of cell :     1594.94
      direct lattice vectors                 reciprocal lattice vectors
     7.826627689 -0.011990420  0.015815271     0.127747442  0.002499530  0.012538972
    -0.301838845 15.321996218  0.020843222     0.000026043  0.065216432  0.036555935
    -1.158526865 -7.447754345 13.287750094    -0.000152088 -0.000105274  0.075185019
  length of vectors
     7.826652853 15.324983173 15.276633524     0.128385678  0.074763093  0.075185247

VASP's OUTCAR for polymorph S96, relaxed in r2SCAN+D3(BJ)
  FREE ENERGIE OF THE ION-ELECTRON SYSTEM (eV)
  ---------------------------------------------------
  free  energy   TOTEN  =      -732.15867860 eV
  energy  without entropy=     -732.15867860  energy(sigma->0) =     -732.15867860
 Edisp (eV)   -5.24804
  in kB      -2.01924    -2.00814    -1.87854    -0.03749    -0.00514    -0.04260
  external pressure =       -1.97 kB  Pullay stress =        0.00 kB
 VOLUME and BASIS-vectors are now :
 -----------------------------------------------------------------------------
  energy-cutoff  :      600.00
  volume of cell :     1526.43
      direct lattice vectors                 reciprocal lattice vectors
     7.669779994  0.005126244  0.004518215     0.130412021 -0.051395895  0.007073415
     3.090709406  7.842396425  0.000186695    -0.000072849  0.127541255 -0.021041738
     0.273699547  4.187888879 25.383295943    -0.000023213  0.000008210  0.039394883
  length of vectors
     7.669783038  8.429452317 25.727903872     0.140352650  0.129265354  0.039394891

VASP's OUTCAR for polymorph S96, relaxed in r2SCAN+D4
  FREE ENERGIE OF THE ION-ELECTRON SYSTEM (eV)
  ---------------------------------------------------
  free  energy   TOTEN  =      -731.63175815 eV
  energy  without entropy=     -731.63175815  energy(sigma->0) =     -731.63175815
  Edisp (eV):   -4.67510
  in kB      -2.23287    -2.25482    -2.07762    -0.05240    -0.00237    -0.03797
  external pressure =       -2.19 kB  Pullay stress =        0.00 kB
 VOLUME and BASIS-vectors are now :
 -----------------------------------------------------------------------------
  energy-cutoff  :      600.00
  volume of cell :     1540.82
      direct lattice vectors                 reciprocal lattice vectors
     7.687387306  0.008835884  0.009456723     0.130133672 -0.051325368  0.006933360
     3.101581379  7.863727027 -0.001656707    -0.000120523  0.127209300 -0.020884235
     0.292605567  4.186250357 25.497449294    -0.000048273  0.000027301  0.039215681
  length of vectors
     7.687398201  8.453284128 25.840476593     0.140061192  0.128912264  0.039215720

VASP's OUTCAR for polymorph S96, relaxed in r2SCAN+rVV10
  FREE ENERGIE OF THE ION-ELECTRON SYSTEM (eV)
  ---------------------------------------------------
  free  energy   TOTEN  =      -712.64974135 eV
  energy  without entropy=     -712.64974135  energy(sigma->0) =     -712.64974135
  in kB      -2.43066    -2.33194    -2.46297    -0.02745     0.01034     0.07982
  external pressure =       -2.41 kB  Pullay stress =        0.00 kB
 VOLUME and BASIS-vectors are now :
 -----------------------------------------------------------------------------
  energy-cutoff  :      600.00
  volume of cell :     1511.60
      direct lattice vectors                 reciprocal lattice vectors
     7.655334807 -0.006989804 -0.002829172     0.130583385 -0.051580356  0.007092378
     3.086805323  7.815735301  0.007461939     0.000109029  0.127924037 -0.021035211
     0.268638989  4.153313333 25.259452174     0.000014594 -0.000043567  0.039596149
  length of vectors
     7.655338521  8.403222066 25.600041068     0.140580423  0.129642012  0.039596176

VASP's OUTCAR for polymorph S102, relaxed in r2SCAN+D3(BJ)
  FREE ENERGIE OF THE ION-ELECTRON SYSTEM (eV)
  ---------------------------------------------------
  free  energy   TOTEN  =      -366.05631633 eV
  energy  without entropy=     -366.05631633  energy(sigma->0) =     -366.05631633
 Edisp (eV)   -2.62791
  in kB      -2.10994    -2.12102    -1.88253     0.05159    -0.00906    -0.06060
  external pressure =       -2.04 kB  Pullay stress =        0.00 kB
 VOLUME and BASIS-vectors are now :
 -----------------------------------------------------------------------------
  energy-cutoff  :      600.00
  volume of cell :      761.53
      direct lattice vectors                 reciprocal lattice vectors
     7.708135176 -0.005234577  0.003227768     0.129748993  0.052154649  0.046542597
    -3.143956005  7.822028973 -0.000645637     0.000078428  0.127877249  0.020092259
    -3.734410150 -1.982487463 12.632124967    -0.000033150 -0.000006791  0.079152379
  length of vectors
     7.708137629  8.430219276 13.320910513     0.147380874  0.129446111  0.079152386

VASP's OUTCAR for polymorph S102, relaxed in r2SCAN+D4
  FREE ENERGIE OF THE ION-ELECTRON SYSTEM (eV)
  ---------------------------------------------------
  free  energy   TOTEN  =      -365.79214755 eV
  energy  without entropy=     -365.79214755  energy(sigma->0) =     -365.79214755
  Edisp (eV):   -2.34242
  in kB      -2.10978    -2.10282    -1.88919     0.04568    -0.00351    -0.04656
  external pressure =       -2.03 kB  Pullay stress =        0.00 kB
 VOLUME and BASIS-vectors are now :
 -----------------------------------------------------------------------------
  energy-cutoff  :      600.00
  volume of cell :      768.09
      direct lattice vectors                 reciprocal lattice vectors
     7.725286245 -0.008775974  0.007796825     0.129457506  0.052063074  0.046251684
    -3.154528387  7.842087485  0.002036515     0.000124788  0.127562086  0.019938796
    -3.734366317 -1.978181404 12.679148259    -0.000079628 -0.000052504  0.078838007
  length of vectors
     7.725295164  8.452774078 13.364860419     0.147000094  0.129111026  0.078838065

VASP's OUTCAR for polymorph S102, relaxed in r2SCAN+rVV10
  FREE ENERGIE OF THE ION-ELECTRON SYSTEM (eV)
  ---------------------------------------------------
  free  energy   TOTEN  =      -356.30474001 eV
  energy  without entropy=     -356.30474001  energy(sigma->0) =     -356.30474001
  in kB      -2.21923    -2.20404    -2.22764     0.08891     0.00391     0.08402
  external pressure =       -2.22 kB  Pullay stress =        0.00 kB
 VOLUME and BASIS-vectors are now :
 -----------------------------------------------------------------------------
  energy-cutoff  :      600.00
  volume of cell :      754.27
      direct lattice vectors                 reciprocal lattice vectors
     7.697598065  0.006769480  0.003081261     0.129845837  0.052379693  0.046847727
    -3.141215612  7.797631587 -0.012034296    -0.000120788  0.128226340  0.020041095
    -3.739213405 -1.967080263 12.563178461    -0.000031962  0.000109982  0.079605399
  length of vectors
     7.697601659  8.406571162 13.254605791     0.147642417  0.129783105  0.079605481

VASP's OUTCAR for CrBr3, relaxed in r2SCAN+D3(BJ)
  FREE ENERGIE OF THE ION-ELECTRON SYSTEM (eV)
  ---------------------------------------------------
  free  energy   TOTEN  =      -123.05805925 eV
  energy  without entropy=     -123.05805925  energy(sigma->0) =     -123.05805925
 Edisp (eV)   -1.11527
  in kB      -3.23345    -3.23345    -3.27506     0.00001    -0.00000     0.00000
  external pressure =       -3.25 kB  Pullay stress =        0.00 kB
 VOLUME and BASIS-vectors are now :
 -----------------------------------------------------------------------------
  energy-cutoff  :      600.00
  volume of cell :      212.18
      direct lattice vectors                 reciprocal lattice vectors
    -6.326676714  0.000000000 -0.000000000    -0.158060866 -0.091256484  0.108912871
     3.163338357 -5.479062756 -0.000000000    -0.000000000 -0.182512967  0.054456436
     3.163338357  1.826354252  6.121100817    -0.000000000 -0.000000000  0.163369307
  length of vectors
     6.326676714  6.326676714  7.128124201     0.212539400  0.190463872  0.163369307

VASP's OUTCAR for CrBr3, relaxed in r2SCAN+D4
  FREE ENERGIE OF THE ION-ELECTRON SYSTEM (eV)
  ---------------------------------------------------
  free  energy   TOTEN  =      -122.83153093 eV
  energy  without entropy=     -122.83153093  energy(sigma->0) =     -122.83153093
  Edisp (eV):   -0.87504
  in kB      -3.25883    -3.25883    -3.32989     0.00001    -0.00000     0.00000
  external pressure =       -3.28 kB  Pullay stress =        0.00 kB
 VOLUME and BASIS-vectors are now :
 -----------------------------------------------------------------------------
  energy-cutoff  :      600.00
  volume of cell :      215.01
      direct lattice vectors                 reciprocal lattice vectors
    -6.341514650  0.000000000 -0.000000000    -0.157691034 -0.091042961  0.107987761
     3.170757325 -5.491912785 -0.000000000    -0.000000000 -0.182085921  0.053993880
     3.170757325  1.830637595  6.173539126    -0.000000000 -0.000000000  0.161981641
  length of vectors
     6.341514650  6.341514650  7.177570714     0.211699408  0.189922674  0.161981641
